# Phonons of Ge in DFT: LaYb2Ge3F19

Calculated with VASP (r²SCAN+rVV10) and phonopy.

## The displacements

| Run | Atom | Displacement (Å) | Energy above the undisplaced cell (meV) | Restoring force over displacement (eV/Å²) | Electronic steps |
| --- | --- | --- | --- | --- | --- |
| 1 | Ge 1 | 0.0107 0.0053 0.0160 | 2.35 | 11.983 | 5 |
| 2 | Ge 1 | −0.0107 −0.0053 −0.0160 | 2.30 | 11.614 | 5 |

## The run that the report quotes

```
       N       E                     dE             d eps       ncg     rms          rms(c)
DAV:   1    -0.537728575534E+03   -0.53773E+03   -0.21422E-04  6972   0.898E-02    0.310E-02
DAV:   2    -0.537728573081E+03    0.24526E-05   -0.48022E-06  3288   0.109E-02    0.295E-02
DAV:   3    -0.537728540963E+03    0.32118E-04   -0.17337E-05  3344   0.426E-02    0.104E-02
DAV:   4    -0.537728534969E+03    0.59945E-05   -0.44656E-06  3152   0.183E-02    0.649E-03
DAV:   5    -0.537728534054E+03    0.91504E-06   -0.13787E-06  2976   0.789E-03
   1 F= -.53772853E+03 E0= -.53772853E+03  d E =-.438828E-24
```

```
  FREE ENERGIE OF THE ION-ELECTRON SYSTEM (eV)
  ---------------------------------------------------
  free  energy   TOTEN  =      -537.72853405 eV

  energy  without entropy=     -537.72853405  energy(sigma->0) =     -537.72853405
 POSITION                                       TOTAL-FORCE (eV/Angst)
 -----------------------------------------------------------------------------------
     -2.81691      5.66054     11.32642        -0.129593     -0.064818     -0.190912
     -2.82760      8.48279     14.13799        -0.001694      0.000357      0.002381
     -2.82760      5.65519     -0.00000         0.000014      0.000386      0.000380
     -2.82760      8.48279      2.82760        -0.005890     -0.002355      0.000146
      2.82760      2.82760      8.48279        -0.000394     -0.000234     -0.000270
     -2.82760      2.82760      2.82760         0.000246      0.000167      0.000694
      0.00000      5.65519     14.13798         0.003866      0.000237      0.003536
     -5.65519      5.65519      8.48279         0.004710     -0.004941      0.004396
     -0.00000      5.65519      2.82760        -0.001032      0.000620     -0.005516
     -0.00000      8.48279      5.65519         0.000597     -0.000046      0.000446
     -5.65519      8.48279      0.00000         0.005090      0.003940     -0.006760
      0.00000      2.82760      5.65519        -0.000716     -0.002046      0.001123
     -2.82760      2.82760      8.48279        -0.006642      0.003292      0.004498
     -5.65519     11.31039      8.48279         0.002104     -0.002415     -0.006523
     -2.82760     11.31039     11.31039        -0.001571      0.001193      0.001128
     -5.65519      5.65519      2.82760         0.001988      0.000849     -0.003594
     -5.65519      8.48279      5.65519         0.000624      0.000173      0.000359
     -2.82760      5.65519      5.65519        -0.001169     -0.000934      0.000558
     -2.82760      8.48279      8.48279        -0.002429     -0.000156     -0.002926
      0.00000      5.65519      8.48279         0.000265     -0.001037      0.000119
     -1.41380      7.06899     12.72419         0.077313      0.073882      0.081456
     -7.06899      7.06899      7.06899         0.001391      0.002409      0.000517
     -7.06899      9.89659      9.89659         0.000547      0.000677      0.002780
     -1.41380      9.89659      4.24140        -0.001078     -0.000532      0.000044
     -1.41380      1.41380      1.41380        -0.001073      0.000165     -0.000453
     -1.41380      4.24140      4.24140         0.000319      0.000659      0.000284
     -4.24140      4.24140      7.06899         0.000807     -0.000234     -0.000125
     -4.24140      7.06899      9.89659         0.052632     -0.037907      0.058049
     -4.24140      9.89659     12.72419        -0.000804      0.000090     -0.001130
     -4.24140      7.06899     -1.41380         0.000002     -0.000488     -0.000366
      1.41380      1.41380      4.24140         0.008715      0.004583      0.013924
      1.41380      4.24140      7.06899         0.000114     -0.000490     -0.000544
     -1.41380      4.24140      9.89659        -0.012586      0.026402      0.035634
      1.41380      4.24140     12.72419        -0.000498     -0.000640     -0.001421
     -7.06899      9.89659      4.24140         0.002046      0.002080      0.001029
     -4.24140      7.06899      4.24140         0.001362     -0.001652      0.002283
     -4.24140      9.89659      7.06899         0.002039     -0.001122      0.002526
     -1.41380      7.06899      7.06899         0.000315      0.000267      0.000672
     -1.41380      9.89659      9.89659         0.000278      0.001047      0.002498
      1.41380      7.06899      9.89659        -0.000214     -0.001426     -0.000922
 -----------------------------------------------------------------------------------
    total drift:                               -0.000089      0.003789      0.001517
```

## Frequencies at the wave vectors that the supercell holds, in THz

(0.100, −0.050, −0.350): 2.15 2.60 5.24 7.60 8.51 8.58

(−0.000, 0.500, 0.500): 2.36 2.36 7.19 7.19 8.16 8.16

(0.200, −0.100, 0.300): 2.53 2.67 4.77 7.91 8.31 8.45

(−0.400, 0.200, 0.400): 3.07 3.36 5.60 6.88 8.25 8.29

(0.500, 0.250, −0.250): 3.39 3.39 6.17 6.17 8.23 8.23
